# Powder patterns and thermal motion: Rb3SrCaCdCl9, polymorph S1117

DFT here is VASP in r²SCAN+rVV10.

The nominal charges in Rb3SrCaCdCl9 are Rb +1, Sr +2, Ca +2, Cd +2 and Cl -1.

Conventional cell of polymorph S1117 at 300 K, from DFT's static cell and the learned potential's expansion by zero-point and thermal motion together
| Space group | a (Å) | b | c | α (°) | β | γ |
| --- | --- | --- | --- | --- | --- | --- |
| P1 | 10.598 | 10.748 | 17.822 | 107.8 | 106.8 | 90.4 |

Its highest X-ray peaks from 2θ = 3.1° to 70°, simulated for a wavelength of 1.5406 Å and lines 0.12° wide, each given by the reflection that adds the most at its top, and how far the learned potential's own cell would shift that
| h k l | d (Å) | 2θ (°) | Peak's height (highest = 100) | Shift in 2θ (°) |
| --- | --- | --- | --- | --- |
| 0 2 −4 | 3.817 | 23.28 | 31 | 0.09 |
| 2 −2 0 | 3.786 | 23.48 | 100 | 0.09 |
| 2 2 −2 | 3.760 | 23.65 | 70 | 0.06 |
| 0 4 −2 | 2.687 | 33.32 | 78 | 0.10 |
| 4 0 −2 | 2.649 | 33.80 | 36 | 0.11 |
| 2 4 −6 | 2.187 | 41.25 | 45 | 0.14 |

Mean square displacements in S1117 at 300 K, in the learned potential (Å²)
| Cl | Ca | Rb | Sr | Cd |
| --- | --- | --- | --- | --- |
| 0.0415 | 0.0159 | 0.0518 | 0.0176 | 0.0171 |

Limits and warnings
Texture, absorption, anomalous scattering and diffuse scattering are left out.
Neutrons are strongly absorbed by natural Cd, and that absorption is left out.
With the force constants interpolated between the supercell's own wave vectors, S1117 has imaginary modes down to 0.13i THz, which are left out of any sum that meets them. At q = (0, 0, 1/2) in the conventional cell's reciprocal axes, interpolation gives 0.13i THz, and a supercell that holds that wave vector gives 0.20 THz. So that mode is an artefact of the interpolation.
In S1117 63% of the rms force at 300 K isn't harmonic, so its values at that temperature and above are rough.
For Rb in S1117 47% of the rms force isn't harmonic at 100 K, so that element's motion is rough from there.
No separate long-range electric term is added to the phonons, so the splitting of longitudinal from transverse optical modes is missing at Γ and rough near it.
